# More states and competing phases in DFT: NaZn6Cu6Ag5I24

DFT here is VASP in r²SCAN+rVV10.

ZnI2, as DFT relaxed it:
P42/nmc (origin choice 1); a 4.166, b 4.166, c 12.411, α 90.0, β 90.0, γ 90.0
Zn 2b 0.000 0.000 0.500
I 4d 0.500 0.000 0.129
Zn has 4 I at 2.63 Å.

The relaxation of ZnI2 on the coarser k-mesh, printed by the script:
step   energy/eV  volume/Å³  force/(eV/Å)  pressure/GPa  cycles
   1  -118.32375    224.837        0.0446        -0.322      12
   2  -118.33454     220.36         0.048        -0.074      14
   3  -118.33883    215.457        0.0029         0.021      16

VASP's OSZICAR for ZnI2, on the final 6×6×2 k-mesh:
       N       E                     dE             d eps       ncg     rms          rms(c)
DAV:   1    -0.118426712672E+03   -0.11843E+03   -0.17037E+00  2600   0.248E+01    0.250E+00
DAV:   2    -0.118374204521E+03    0.52508E-01   -0.43276E-01  2336   0.213E+01    0.152E+00
DAV:   3    -0.118376528459E+03   -0.23239E-02   -0.19949E-02  2720   0.376E+00    0.691E-01
DAV:   4    -0.118376239556E+03    0.28890E-03   -0.27633E-03  2240   0.589E-01    0.597E-02
DAV:   5    -0.118376226223E+03    0.13333E-04   -0.20569E-04  2624   0.254E-01    0.759E-02
DAV:   6    -0.118376227521E+03   -0.12981E-05   -0.12685E-05  2296   0.236E-02
   1 F= -.11837623E+03 E0= -.11837623E+03  d E =-.163108E-11

NaI, as DFT relaxed it:
Fm-3m; a 6.393, b 6.393, c 6.393, α 90.0, β 90.0, γ 90.0
Na 4a 0.000 0.000 0.000
I 4b 0.500 0.000 0.000
Na has 6 I at 3.20 Å.

The relaxation of NaI on the coarser k-mesh, printed by the script:
step  energy/eV  volume/Å³  force/(eV/Å)  pressure/GPa  cycles
   1  -30.58025     66.655             0        -0.348      11
   2  -30.58191     65.331             0         -0.01      10

VASP's OSZICAR for NaI, on the final 6×6×6 k-mesh:
       N       E                     dE             d eps       ncg     rms          rms(c)
DAV:   1    -0.305935900810E+02   -0.30594E+02   -0.49303E-01   684   0.444E+00    0.155E+00
DAV:   2    -0.305846030360E+02    0.89870E-02   -0.35191E-02   800   0.178E+00    0.111E+00
DAV:   3    -0.305829560221E+02    0.16470E-02   -0.88199E-03   816   0.832E-01    0.106E-01
DAV:   4    -0.305827688035E+02    0.18722E-03   -0.66542E-04   852   0.227E-01    0.465E-02
DAV:   5    -0.305826507345E+02    0.11807E-03   -0.51509E-05   732   0.445E-02    0.153E-02
DAV:   6    -0.305826125908E+02    0.38144E-04   -0.34429E-06   860   0.121E-02    0.779E-03
DAV:   7    -0.305826044087E+02    0.81821E-05   -0.20701E-07   708   0.300E-03    0.255E-03
DAV:   8    -0.305826046063E+02   -0.19761E-06   -0.82112E-09   432   0.666E-04
   1 F= -.30582605E+02 E0= -.30582605E+02  d E =-.226090E-12

Ag, as DFT relaxed it:
Fm-3m; a 4.077, b 4.077, c 4.077, α 90.0, β 90.0, γ 90.0
Ag 4a 0.000 0.000 0.000
Ag has 12 neighbours at 2.88 Å.

The relaxation of Ag on the coarser k-mesh, printed by the script:
step  energy/eV  volume/Å³  force/(eV/Å)  pressure/GPa  cycles
   1  -18.77805     17.445             0        -3.073       8
   2  -18.78303     16.865             0         0.526      11
   3  -18.78316     16.947             0        -0.042      11

VASP's OSZICAR for Ag, on the final 14×14×14 k-mesh:
       N       E                     dE             d eps       ncg     rms          rms(c)
DAV:   1    -0.187787580766E+02   -0.18779E+02   -0.31800E-01  8416   0.785E+00    0.956E-01
DAV:   2    -0.187648944298E+02    0.13864E-01   -0.16032E-02  7904   0.272E+00    0.458E-01
DAV:   3    -0.187645590212E+02    0.33541E-03   -0.11151E-03  6632   0.341E-01    0.224E-01
DAV:   4    -0.187640733439E+02    0.48568E-03   -0.45088E-04  7256   0.281E-01    0.179E-02
DAV:   5    -0.187640850619E+02   -0.11718E-04   -0.10723E-05  6832   0.247E-02    0.825E-03
DAV:   6    -0.187640863339E+02   -0.12720E-05   -0.80777E-07  6624   0.837E-03    0.156E-03
DAV:   7    -0.187640861601E+02    0.17378E-06   -0.16397E-07  5536   0.361E-03
   1 F= -.18764086E+02 E0= -.18763301E+02  d E =-.157020E-02

CuI, as DFT relaxed it:
F-43m; a 5.984, b 5.984, c 5.984, α 90.0, β 90.0, γ 90.0
Cu 4a 0.000 0.000 0.000
I 4c 0.250 0.250 0.250
Cu has 4 I at 2.59 Å.

The relaxation of CuI on the coarser k-mesh, printed by the script:
step  energy/eV  volume/Å³  force/(eV/Å)  pressure/GPa  cycles
   1  -35.21668      54.25             0        -0.625       8
   2  -35.21744     53.173             0         0.251      11
   3  -35.21813     53.573             0        -0.071      11

VASP's OSZICAR for CuI, on the final 7×7×7 k-mesh:
       N       E                     dE             d eps       ncg     rms          rms(c)
DAV:   1    -0.353660454538E+02   -0.35366E+02   -0.15287E+00  1536   0.102E+01    0.426E+00
DAV:   2    -0.352813486466E+02    0.84697E-01   -0.21625E+00  1776   0.159E+01    0.263E+00
DAV:   3    -0.352251609474E+02    0.56188E-01   -0.43620E-01  1728   0.582E+00    0.629E-01
DAV:   4    -0.352254848214E+02   -0.32387E-03   -0.75972E-03  1696   0.671E-01    0.438E-01
DAV:   5    -0.352255708837E+02   -0.86062E-04   -0.44479E-04  1728   0.873E-02    0.798E-02
DAV:   6    -0.352255584438E+02    0.12440E-04   -0.70327E-05  1824   0.758E-02    0.126E-02
DAV:   7    -0.352255599090E+02   -0.14652E-05   -0.35249E-06  1744   0.832E-03    0.641E-03
DAV:   8    -0.352255597568E+02    0.15217E-06   -0.11685E-06  1632   0.104E-02
   1 F= -.35225560E+02 E0= -.35225560E+02  d E =-.160410E-21

CuAg2I3, as DFT relaxed it:
Cmc21; a 13.427, b 7.771, c 7.310, α 90.0, β 90.0, γ 90.0
Cu 4a 0.500 0.659 0.555
Ag 8b 0.338 0.830 0.055
I 8b 0.343 0.823 0.442
I 4a 0.500 0.645 0.909
Cu has 4 I at 2.59 Å; Ag has 4 I at 2.82–2.83 Å.

The relaxation of CuAg2I3 on the coarser k-mesh, printed by the script:
step   energy/eV  volume/Å³  force/(eV/Å)  pressure/GPa  cycles
   1  -244.81232    389.061        0.0205        -0.708      10
   2  -244.82904    381.332        0.0203        -0.011      13
   3  -244.82976    381.396         0.006         0.014      14

VASP's OSZICAR for CuAg2I3, on the final 3×4×4 k-mesh:
       N       E                     dE             d eps       ncg     rms          rms(c)
DAV:   1    -0.244963137771E+03   -0.24496E+03   -0.42760E+00  3608   0.174E+01    0.425E+00
DAV:   2    -0.244841032064E+03    0.12211E+00   -0.14470E+00  3792   0.167E+01    0.308E+00
DAV:   3    -0.244828243346E+03    0.12789E-01   -0.25228E-01  4024   0.604E+00    0.150E+00
DAV:   4    -0.244832712208E+03   -0.44689E-02   -0.51299E-02  3560   0.987E-01    0.564E-01
DAV:   5    -0.244832921275E+03   -0.20907E-03   -0.48801E-03  3704   0.859E-01    0.121E-01
DAV:   6    -0.244832936985E+03   -0.15710E-04   -0.72953E-04  3752   0.360E-01    0.617E-02
DAV:   7    -0.244832950578E+03   -0.13593E-04   -0.70909E-05  3368   0.471E-02    0.332E-02
DAV:   8    -0.244832958932E+03   -0.83544E-05   -0.27247E-05  2728   0.670E-02    0.951E-03
DAV:   9    -0.244832955510E+03    0.34227E-05   -0.16142E-05  2112   0.223E-02
   1 F= -.24483296E+03 E0= -.24483296E+03  d E =-.440234E-48

CuAgI2, as DFT relaxed it:
I-42d; a 6.319, b 6.319, c 12.183, α 90.0, β 90.0, γ 90.0
Cu 4b 0.500 0.500 0.000
Ag 4a 0.000 0.000 0.000
I 8d 0.219 0.750 0.625
Cu has 4 I at 2.59 Å; Ag has 4 I at 2.82 Å.

The relaxation of CuAgI2 on the coarser k-mesh, printed by the script:
step   energy/eV  volume/Å³  force/(eV/Å)  pressure/GPa  cycles
   1  -157.61802    247.317        0.0041        -0.659      11
   2  -157.62566    242.403        0.0085         0.118      13
   3  -157.62611    243.255        0.0007        -0.017      15

VASP's OSZICAR for CuAgI2, on the final 4×4×4 k-mesh:
       N       E                     dE             d eps       ncg     rms          rms(c)
DAV:   1    -0.157648780085E+03   -0.15765E+03   -0.16232E+00  2444   0.221E+01    0.208E+00
DAV:   2    -0.157639640425E+03    0.91397E-02   -0.49512E-01  2696   0.108E+01    0.175E+00
DAV:   3    -0.157629720389E+03    0.99200E-02   -0.80608E-02  2328   0.376E+00    0.112E+00
DAV:   4    -0.157631336505E+03   -0.16161E-02   -0.21852E-02  2592   0.176E+00    0.410E-01
DAV:   5    -0.157631064052E+03    0.27245E-03   -0.71433E-03  2424   0.123E+00    0.133E-01
DAV:   6    -0.157631056765E+03    0.72871E-05   -0.11488E-03  2552   0.452E-01    0.916E-02
DAV:   7    -0.157631091697E+03   -0.34932E-04   -0.14150E-04  2640   0.186E-01    0.383E-02
DAV:   8    -0.157631097463E+03   -0.57656E-05   -0.20779E-05  2368   0.770E-02    0.103E-02
DAV:   9    -0.157631096349E+03    0.11137E-05   -0.79557E-06  1264   0.439E-02
   1 F= -.15763110E+03 E0= -.15763110E+03  d E =-.701288E-37

CuAg3I4, as DFT relaxed it:
I-42m; a 6.392, b 6.392, c 12.717, α 90.0, β 90.0, γ 90.0
Cu 2a 0.000 0.000 0.000
Ag 2b 0.500 0.500 0.000
Ag 4d 0.500 0.000 0.750
I 8i 0.266 0.734 0.618
Cu has 4 I at 2.59 Å; Ag has 4 I at 2.82–2.83 Å.

The relaxation of CuAg3I4 on the coarser k-mesh, printed by the script:
step   energy/eV  volume/Å³  force/(eV/Å)  pressure/GPa  cycles
   1  -165.98896    265.141        0.0314        -0.669      11
   2   -166.0001    259.874        0.0327        -0.016      13
   3  -166.00062    259.785        0.0027         0.007      15

VASP's OSZICAR for CuAg3I4, on the final 4×4×4 k-mesh:
       N       E                     dE             d eps       ncg     rms          rms(c)
DAV:   1    -0.166049650333E+03   -0.16605E+03   -0.21837E+00  2752   0.238E+01    0.242E+00
DAV:   2    -0.166014480444E+03    0.35170E-01   -0.53571E-01  3016   0.122E+01    0.190E+00
DAV:   3    -0.166002916192E+03    0.11564E-01   -0.93306E-02  2624   0.422E+00    0.116E+00
DAV:   4    -0.166004994374E+03   -0.20782E-02   -0.20447E-02  2488   0.956E-01    0.398E-01
DAV:   5    -0.166004940097E+03    0.54277E-04   -0.36152E-03  2848   0.903E-01    0.104E-01
DAV:   6    -0.166004913464E+03    0.26633E-04   -0.92217E-04  2640   0.429E-01    0.615E-02
DAV:   7    -0.166004933275E+03   -0.19811E-04   -0.14281E-04  2664   0.146E-01    0.187E-02
DAV:   8    -0.166004940073E+03   -0.67986E-05   -0.10373E-05  1688   0.372E-02    0.667E-03
DAV:   9    -0.166004941373E+03   -0.12996E-05   -0.47949E-06  1440   0.172E-02
   1 F= -.16600494E+03 E0= -.16600494E+03  d E =-.171073E-15

Na4AgI5, as DFT relaxed it:
R-3m; a 4.473, b 4.473, c 54.706, α 90.0, β 90.0, γ 120.0
Na 6c 0.333 0.667 0.769
Na 6c 0.000 0.000 0.701
Ag 3b 0.667 0.333 0.833
I 6c 0.667 0.333 0.932
I 3a 0.000 0.000 0.000
I 6c 0.333 0.667 0.864
Na has 6 I at 3.18–3.19 Å; Ag has 6 I at 3.08 Å.

The relaxation of Na4AgI5 on the coarser k-mesh, printed by the script:
step   energy/eV  volume/Å³  force/(eV/Å)  pressure/GPa  cycles
   1  -165.83918    320.822        0.0924        -0.304      12
   2  -165.84341    314.449        0.0963         0.137      12
   3  -165.84821    316.002        0.0081          0.03      13

VASP's OSZICAR for Na4AgI5, on the final 6×6×2 k-mesh:
       N       E                     dE             d eps       ncg     rms          rms(c)
DAV:   1    -0.165862652343E+03   -0.16586E+03   -0.22647E+00  3112   0.135E+01    0.220E+00
DAV:   2    -0.165858472779E+03    0.41796E-02   -0.20670E-01  3920   0.517E+00    0.201E+00
DAV:   3    -0.165853099741E+03    0.53730E-02   -0.48252E-02  3544   0.322E+00    0.766E-01
DAV:   4    -0.165852418622E+03    0.68112E-03   -0.15884E-02  3752   0.166E+00    0.215E-01
DAV:   5    -0.165851968693E+03    0.44993E-03   -0.10375E-03  3856   0.392E-01    0.699E-02
DAV:   6    -0.165851783175E+03    0.18552E-03   -0.34784E-04  3664   0.172E-01    0.406E-02
DAV:   7    -0.165851582606E+03    0.20057E-03   -0.41431E-05  3560   0.589E-02    0.129E-02
DAV:   8    -0.165851606255E+03   -0.23650E-04   -0.18557E-05  2872   0.302E-02    0.120E-02
DAV:   9    -0.165851595355E+03    0.10901E-04   -0.11951E-06  2000   0.101E-02    0.764E-03
DAV:  10    -0.165851581969E+03    0.13386E-04   -0.28027E-06  2248   0.149E-02    0.433E-03
DAV:  11    -0.165851585312E+03   -0.33430E-05   -0.14108E-06  1640   0.107E-02    0.370E-03
DAV:  12    -0.165851586250E+03   -0.93837E-06   -0.47013E-07  1664   0.718E-03
   1 F= -.16585159E+03 E0= -.16585159E+03  d E =-.125505E-68
